# Tests for magnetic moments: SiMo3H22

The nominal charges in SiMo3H22 are Si +4, Mo +6 and H -1.

Fixed total moments in r²SCAN, polymorph S2. The parallel start kept small moments, so its end isn't the state with M = 0
M (μB a cell)  E (eV)        above that end (meV a cell)
1.3            -31784.56745  6.68
2.6            -31784.33812  236.01
5.2            -31783.03734  1536.78
10.4           -31778.67168  5902.45
20.8           -31763.51322  21060.91

Our DFT code, spin-polarised r²SCAN, polymorph S38, seeded moments: parallel (some lines and columns)
Crystal: 52 atoms, lattice volume = 566.100 Å³
Starting moments: Σ|m| = 52 μB on 52 of 52 sites
SCF iter   1: F=-31768.021761 eV  dr2=4.29e1  M=2.923 μB ∫|m|=6.174 μB
SCF iter   2: F=-31779.299485 eV  dr2=2.08e1  M=1.802 μB ∫|m|=3.876 μB
SCF iter  35: F=-31784.544558 eV  dr2=5.47e-4  M=-0.169 μB ∫|m|=0.216 μB
SCF iter  68: F=-31784.544965 eV  dr2=5.00e-9  M=-0.138 μB ∫|m|=0.165 μB
SCF converged after 68 iterations
Magnetization: -0.1381 μB (67.9310 up, 68.0690 down)
Absolute magnetization: 0.1662 μB (∫|ρ↑−ρ↓|, with the PAW one-centre terms)
E sigma→0 (E₀):  -31784.541873 eV

Our DFT code, spin-polarised r²SCAN, polymorph S38, seeded moments: opposed 1 (some lines and columns)
Crystal: 52 atoms, lattice volume = 566.100 Å³
Starting moments: Σ|m| = 52 μB on 52 of 52 sites
SCF iter   1: F=-31766.733036 eV  dr2=4.09e1  M=-0.196 μB ∫|m|=11.200 μB
SCF iter   2: F=-31776.920709 eV  dr2=1.95e1  M=-0.208 μB ∫|m|=8.916 μB
SCF iter  27: F=-31784.544841 eV  dr2=2.37e-4  M=0.130 μB ∫|m|=0.160 μB
SCF iter  53: F=-31784.544965 eV  dr2=2.17e-9  M=0.138 μB ∫|m|=0.165 μB
SCF converged after 53 iterations
Magnetization: 0.1381 μB (68.0690 up, 67.9310 down)
Absolute magnetization: 0.1662 μB (∫|ρ↑−ρ↓|, with the PAW one-centre terms)
E sigma→0 (E₀):  -31784.541873 eV

Our DFT code, spin-polarised r²SCAN, polymorph S38, seeded moments: opposed 2 (some lines and columns)
Crystal: 52 atoms, lattice volume = 566.100 Å³
Starting moments: Σ|m| = 52 μB on 52 of 52 sites
SCF iter   1: F=-31766.980050 eV  dr2=4.15e1  M=0.236 μB ∫|m|=9.395 μB
SCF iter   2: F=-31777.061090 eV  dr2=2.01e1  M=0.339 μB ∫|m|=7.357 μB
SCF iter  37: F=-31784.543499 eV  dr2=2.31e-3  M=0.114 μB ∫|m|=0.165 μB
SCF iter  72: F=-31784.544965 eV  dr2=1.74e-8  M=0.138 μB ∫|m|=0.165 μB
SCF converged after 72 iterations
Magnetization: 0.1380 μB (68.0690 up, 67.9310 down)
Absolute magnetization: 0.1660 μB (∫|ρ↑−ρ↓|, with the PAW one-centre terms)
E sigma→0 (E₀):  -31784.541872 eV

Fixed total moments in r²SCAN, polymorph S38. The parallel start kept small moments, so its end isn't the state with M = 0
M (μB a cell)  E (eV)        above that end (meV a cell)
1.3            -31784.45928  82.59
2.6            -31784.09514  446.73
5.2            -31782.99836  1543.51
10.4           -31778.8759   5665.97
20.8           -31763.5975   20944.38

Fixed total moments in r²SCAN, polymorph S5. The parallel start kept small moments, so its end isn't the state with M = 0
M (μB a cell)  E (eV)        above that end (meV a cell)
1.3            -31784.53826  43.23
2.6            -31784.30436  277.13
5.2            -31783.08611  1495.38
10.4           -31778.81334  5768.14
20.8           -31763.37617  21205.31

Fixed total moments in r²SCAN, polymorph S1. The parallel start kept small moments, so its end isn't the state with M = 0
M (μB a cell)  E (eV)        above that end (meV a cell)
1.3            -31784.56406  5.59
2.6            -31784.33218  237.48
5.2            -31783.05509  1514.57
10.4           -31778.70522  5864.43
20.8           -31763.56276  21006.89

Fixed total moments in r²SCAN, polymorph S3. The parallel start kept small moments, so its end isn't the state with M = 0
M (μB a cell)  E (eV)        above that end (meV a cell)
1.3            -31784.54093  43.45
2.6            -31784.30091  283.48
5.2            -31783.08815  1496.24
10.4           -31778.80935  5775.04
20.8           -31763.37425  21210.14

Fixed total moments in r²SCAN, polymorph S4. The parallel start kept small moments, so its end isn't the state with M = 0
M (μB a cell)  E (eV)        above that end (meV a cell)
1.3            -31784.54022  43.72
2.6            -31784.3029   281.05
5.2            -31783.08695  1496.99
10.4           -31778.81033  5773.62
20.8           -31763.36548  21218.47

Fixed total moments in r²SCAN, polymorph S6. The parallel start kept small moments, so its end isn't the state with M = 0
M (μB a cell)  E (eV)        above that end (meV a cell)
1.3            -31784.27798  67.87
2.6            -31784.08103  264.83
5.2            -31783.02651  1319.35
10.4           -31779.00966  5336.20
20.8           -31763.52773  20818.13

Fixed total moments in r²SCAN, polymorph S7. The parallel start kept small moments, so its end isn't the state with M = 0
M (μB a cell)  E (eV)        above that end (meV a cell)
1.3            -31784.36138  38.82
2.6            -31784.14696  253.23
5.2            -31782.94659  1453.61
10.4           -31778.70061  5699.59
20.8           -31763.36001  21040.18

Fixed total moments in r²SCAN, polymorph S8. The parallel start kept small moments, so its end isn't the state with M = 0
M (μB a cell)  E (eV)        above that end (meV a cell)
1.3            -31784.34416  38.40
2.6            -31784.13343  249.13
5.2            -31782.92732  1455.25
10.4           -31778.68127  5701.30
20.8           -31763.3429   21039.66
